# The study of a defect in HSE06 for S1: Ba2Ge3Br16

Its self-consistent runs, the preliminary ones and those for corrections included. Energies and band edges depend on the cutoff and k-points, and different programs and functionals share no zero. A gap that is reported also takes in k-points off these meshes
| Program | Functional | Cutoff (eV) | Cell | Å³/atom | k-points | Energy (eV) | Band edges on its mesh (eV) | Pressure (GPa) | Largest force (eV/Å) |
| --- | --- | --- | --- | --- | --- | --- | --- | --- | --- |
| Our DFT code | r2scan+rvv10 | 500 | Ba4Ge6Br32 | 35.648 | 5 | −139035.55380 | 1.5654 4.2330 | −0.094 | 0.0550 |
| Our DFT code | r2scan+rvv10 | 500 | Ba4Ge6Br32 | 35.489 | 5 | −139035.55883 | 1.6224 4.2762 | −0.002 | 0.0023 |
| Our DFT code | r2scan+rvv10 | 500 | Ba4Ge6Br32 | 35.489 | 18 | −139035.55918 | 1.6223 4.2762 | −0.002 | 0.0023 |
| Our DFT code | r2scan (the frozen core as stored) | 500 | Ba4Ge6Br32 | 35.489 | 5 | −139096.68225 | 1.6334 4.2952 | 0.605 | 0.0333 |
| Our DFT code | r2scan (the frozen core as stored) | 500 | Ba4Ge6Br32 | 35.489 | 18 | −139096.68257 | 1.6333 4.2952 | 0.605 | 0.0332 |
| Our DFT code | r2scan (the frozen core as stored) | 500 | Ba4Ge6Br32 | 35.489 | 18 | −139096.68257 | 1.6333 4.2952 |  |  |
| Our DFT code | hse06 (the frozen core as stored) | 500 | Ba4Ge6Br32 | 35.489 | 3 | −138760.45184 | 1.2234 4.6127 |  |  |
| Our DFT code | r2scan (the frozen core as stored) | 500 | Ba4Ge6Br32 | 35.489 | 10 | −139096.68254 | 1.6333 4.2952 | 0.605 | 0.0333 |
| VASP | r2scan | 330 | Ba4Ge6Br32 | 35.489 | 10 | −662.75387 |  | 0.746 | 0.0633 |
| VASP | r2scan+rvv10 | 330 | Ba4Ge6Br32 | 35.489 | 10 | −654.21492 |  | 0.226 | 0.0693 |
| Our DFT code | r2scan | 500 | Ba4Ge6Br32 | 35.489 | 5 | −139096.66859 | 1.6384 4.3044 | 0.626 | 0.0257 |
| Our DFT code | r2scan | 500 | Ba4Ge6Br32 | 35.489 | 18 | −139096.66890 | 1.6383 4.3044 | 0.626 | 0.0257 |
| Our DFT code | r2scan | 500 | Ba4Ge6Br32 | 35.489 | 5 | −139096.66859 | 1.6384 4.3044 |  |  |
| Our DFT code | r2scan | 500 | Ba4Ge6Br32 | 35.489 | 7 | −139096.66882 | 1.6384 4.3044 |  |  |

Its other runs
| Program | Run | Functional | Cutoff or basis | Atoms | k-mesh | Charge | Energy (eV) | Levels round the gap (eV) |
| --- | --- | --- | --- | --- | --- | --- | --- | --- |
| VASP | supercell | pbesol | 300 eV | 84 | one point |  | −279.70608 | −0.667 −0.665 1.719 1.743 |
| VASP | supercell | pbesol | 300 eV | 83 | one point | +1 | −277.28917 | −0.751 −0.733 1.661 1.719 |
| VASP | supercell | pbesol | 300 eV | 83 | one point | +1 | −276.35225 | −0.641 −0.628 0.255 1.185 |
| VASP | supercell | pbesol | 300 eV | 83 | one point | +1 | −276.53093 | −0.658 −0.651 0.500 1.008 |
| VASP | supercell | pbesol | 300 eV | 83 | one point | -1 | −276.04102 | −0.345 0.239 1.599 1.614 |
| VASP | supercell | pbesol | 300 eV | 83 | one point | -1 | −276.03794 | −0.356 0.223 1.603 1.618 |
| VASP | supercell | pbesol | 300 eV | 83 | one point | +1 | −276.36145 | −0.625 −0.564 0.449 0.948 |
| VASP | supercell | pbesol | 300 eV | 83 | one point |  | −276.10154 | −0.719 1.082 1.591 1.618; −0.732 −0.687 1.395 1.591 |
| VASP | supercell | pbesol | 300 eV | 83 | one point |  | −276.14915 | −0.727 −0.514 1.672 1.701; −0.742 −0.724 0.092 1.674 |
| VASP | supercell | pbesol | 300 eV | 83 | one point |  | −276.10482 | −0.718 1.075 1.590 1.623; −0.734 −0.695 1.386 1.591 |
| VASP | supercell | r2scan+rvv10 | 330 eV | 84 | one point |  | −1308.46904 | −0.941 −0.940 1.854 1.890 |
| VASP | supercell | r2scan+rvv10 | 330 eV | 83 | one point | +1 | −1294.40698 | −0.986 −0.971 1.826 1.874 |
| VASP | supercell | r2scan+rvv10 | 330 eV | 83 | one point | -1 | −1293.34582 | −0.547 0.082 1.752 1.764 |
| VASP | supercell | r2scan+rvv10 | 330 eV | 83 | one point |  | −1293.44048 | −0.998 −0.888 1.813 1.846; −1.015 −0.993 0.241 1.816 |
| VASP | supercell distorted for a carrier | pbesol | 300 eV | 83 | one point | +1 | −276.23841 | −0.714 −0.698 −0.193 1.669 |
| VASP | supercell distorted for a carrier | pbesol | 300 eV | 83 | one point | +1 | −276.30461 | −0.711 −0.696 −0.116 1.689 |
| VASP | supercell distorted for a carrier | pbesol | 300 eV | 83 | one point | +1 | −276.60316 | −0.692 −0.663 0.370 1.659 |
| VASP | supercell distorted for a carrier | r2scan+rvv10 | 330 eV | 83 | one point | +1 | −1293.17173 | −0.954 −0.944 −0.368 1.808 |
| VASP | supercell distorted for a carrier | r2scan+rvv10 | 330 eV | 83 | one point | +1 | −1293.50770 | −0.916 −0.854 0.197 1.813 |
| VASP | supercell | pbesol | 300 eV | 83 | one point | +1 | −277.29209 | −0.734 −0.718 1.624 1.733 |
| VASP | supercell | pbesol | 300 eV | 83 | one point | +1 | −277.28963 | −0.749 −0.729 1.652 1.728 |
| VASP | supercell | pbesol | 300 eV | 84 | one point |  | −279.69818 | −0.653 −0.652 1.713 1.740 |
| VASP | supercell | hse06 | 330 eV | 83 | one point | +1 | −318.64547 | −1.389 −1.376 2.185 2.225 |
| VASP | supercell | hse06 | 330 eV | 84 | one point |  | −321.57102 | −1.350 −1.349 2.200 2.232 |
| VASP | supercell | hse06 | 330 eV | 83 | one point |  | −317.43923 | −1.409 −1.224 2.155 2.187; −1.422 −1.405 0.495 2.157 |
| VASP | supercell | hse06 | 330 eV | 83 | one point | -1 | −317.28343 | −0.996 −0.214 2.104 2.114 |
| VASP | supercell | hse06 | 330 eV | 83 | one point |  | −317.06566 | −1.271 0.625 2.037 2.167; −1.347 −1.217 1.901 2.038 |
